# Excerpts of the magnetic runs: Co12PbO19 (part 3 of 3)

These runs are our DFT code's, and start from VASP's structure. Unless another functional is named they are based on r²SCAN, with a Hubbard U where the polymorph has one.

The nominal charges in Co12PbO19 are Co +3, Pb +2 and O -2.

Our DFT code, the lowest of the runs with spin–orbit coupling, polymorph S6. Fully relativistic potentials give this energy a zero of its own.
  R²SCAN+U gives a shell that isn't half full too little orbital moment, in an f shell by several times, so its orbital and total
  moments here are unreliable
Magnetization: |M| = 25.8045 μB,  M = (-0.0555, +25.8040, -0.1594) μB
E sigma→0 (E₀):  -168418.015893 eV
--- Hubbard shell moments (per corrected site; Tr N in electrons; μ in μ_B) ---
  shell 0 (Co): Tr N=7.1331  μ_S=(+0.0015, +0.0334, -0.0226)  μ_L=(+0.0005, -0.0005, -0.0020)  μ=(+0.0020, +0.0329, -0.0246)
  shell 1 (Co): Tr N=7.1137  μ_S=(-0.0049, +0.1406, -0.0167)  μ_L=(+0.0029, +0.0038, -0.0012)  μ=(-0.0020, +0.1444, -0.0179)
  shell 2 (Co): Tr N=7.1304  μ_S=(+0.0160, +0.0670, +0.0017)  μ_L=(+0.0030, +0.0044, -0.0011)  μ=(+0.0190, +0.0715, +0.0006)
  shell 3 (Co): Tr N=7.1147  μ_S=(-0.0103, +0.0409, +0.0033)  μ_L=(-0.0010, +0.0005, +0.0017)  μ=(-0.0113, +0.0414, +0.0050)
  shell 4 (Co): Tr N=6.7442  μ_S=(-0.0001, +3.2039, -0.0005)  μ_L=(+0.0011, +0.0769, +0.0050)  μ=(+0.0010, +3.2808, +0.0045)
  (the other shells' lines are left out)



Our DFT code, HSE06+D4, polymorph S6: the lowest order once more, with slower mixing, since none of the final hybrid runs ended in it. It is on the structure that r²SCAN+U+D4 relaxed, at 500 eV and on a 3×2×1 k-mesh
Crystal: 64 atoms, lattice volume = 638.917 Å³
Magnetization: 20.0000 μB (342.0000 up, 322.0000 down)
Absolute magnetization: 26.1806 μB (∫|ρ↑−ρ↓|, with the PAW one-centre terms)
E sigma→0 (E₀):  -168350.519451 eV
gap on that mesh (eV): 0.353
element  moment in r²SCAN+U (μB)  in HSE06 (μB)
O        -0.51                    -0.35
O        -0.34                    -0.14
O        -0.58                    -0.42
Co       +2.21                    +1.73
Co       +2.57                    +2.51
Co       +2.55                    +2.49
Co       +2.57                    +2.51
Co       +2.05                    +1.37
Co       +2.46                    +2.37
Co       +2.57                    +2.50
Co       +1.89                    +1.16
Co       +2.36                    +2.18

Starting structure, polymorph S7, from a relaxation in r²SCAN+rVV10 that didn't meet its tolerances
atoms  volume (Å³ an atom)
64     9.310

Our DFT code, linear response in r²SCAN+U, polymorph S7, in a first state, with U in = Co 4.0 eV, cell repeated 1×1×1
Crystal: 64 atoms, lattice volume = 595.840 Å³
Co (atom 38 and its equivalents): n₀ = 6.8546, χ₀ = -0.2448 eV⁻¹, χ = -0.1024 eV⁻¹, U = 5.663 eV
Co (atom 39 and its equivalents): n₀ = 7.1108, χ₀ = -0.3727 eV⁻¹, χ = -0.0994 eV⁻¹, U = 7.382 eV
Co (atom 40 and its equivalents): n₀ = 6.8498, χ₀ = -0.2688 eV⁻¹, χ = -0.1023 eV⁻¹, U = 6.041 eV
Co (atom 41 and its equivalents): n₀ = 7.0979, χ₀ = -0.3483 eV⁻¹, χ = -0.0905 eV⁻¹, U = 8.169 eV
Co (atom 42 and its equivalents): n₀ = 7.0604, χ₀ = -0.3058 eV⁻¹, χ = -0.0921 eV⁻¹, U = 7.575 eV
Co (atom 43 and its equivalents): n₀ = 6.8525, χ₀ = -0.2707 eV⁻¹, χ = -0.1023 eV⁻¹, U = 6.061 eV
Co (atom 44 and its equivalents): n₀ = 7.0973, χ₀ = -0.3504 eV⁻¹, χ = -0.0912 eV⁻¹, U = 8.099 eV
Co (atom 45 and its equivalents): n₀ = 7.1954, χ₀ = -0.0943 eV⁻¹, χ = -0.0595 eV⁻¹, U = 6.192 eV
(the other sites' lines are left out, though they count in each element's mean)

Our DFT code, linear response in r²SCAN+U, polymorph S7, in the lowest state of the search below, with U in = Co 7.09 eV, cell repeated 1×1×1
Crystal: 64 atoms, lattice volume = 595.840 Å³
Co (atom 38 and its equivalents): n₀ = 7.1675, χ₀ = -0.2356 eV⁻¹, χ = -0.0919 eV⁻¹, U = 6.631 eV
Co (atom 39 and its equivalents): n₀ = 7.2471, χ₀ = -0.2332 eV⁻¹, χ = -0.0911 eV⁻¹, U = 6.686 eV
Co (atom 40 and its equivalents): n₀ = 6.7655, χ₀ = -0.1883 eV⁻¹, χ = -0.0912 eV⁻¹, U = 5.630 eV
Co (atom 41 and its equivalents): n₀ = 7.0645, χ₀ = -0.2285 eV⁻¹, χ = -0.0758 eV⁻¹, U = 8.786 eV
Co (atom 42 and its equivalents): n₀ = 7.1555, χ₀ = -0.2469 eV⁻¹, χ = -0.0937 eV⁻¹, U = 6.616 eV
Co (atom 43 and its equivalents): n₀ = 7.1812, χ₀ = -0.2398 eV⁻¹, χ = -0.0924 eV⁻¹, U = 6.651 eV
Co (atom 44 and its equivalents): n₀ = 7.0664, χ₀ = -0.2333 eV⁻¹, χ = -0.0759 eV⁻¹, U = 8.851 eV
Co (atom 45 and its equivalents): n₀ = 7.1574, χ₀ = -0.0555 eV⁻¹, χ = -0.0421 eV⁻¹, U = 5.699 eV
(the other sites' lines are left out, though they count in each element's mean)



Occupation-matrix control in r²SCAN+U, polymorph S7, Co with 6 electrons on seven of the cell's many Co ions, over which the whole cell's energy is shared, while the others start as they last ended: 9 of 9 starts converged (the shell has 5 high-spin fillings), and the lowest 9 are listed
start                         above lowest (eV an ion)  gap (eV)  moments (μB)
↑ z2 xz xy, ↓ z2 xz xy        0.0000                    0.00      O |m| 0.03 to 0.36 Co |m| 0.07 to 2.49
↑ xz yz xy, ↓ xz yz xy        0.0021                    0.00      O |m| 0.02 to 0.37 Co |m| 0.04 to 2.48
↑ z2 xz yz xy, ↓ xz xy        0.1346                    0.00      O |m| 0.16 to 0.51 Co |m| 1.87 to 2.48
↑ z2 xz yz xy, ↓ yz xy        0.1346                    0.00      O |m| 0.16 to 0.51 Co |m| 1.87 to 2.48
↑ z2 xz yz x2-y2 xy, ↓ xz     0.5441                    0.00      O |m| 0.00 to 0.36 Co |m| 1.85 to 3.03
↑ z2 xz yz x2-y2 xy, ↓ yz     0.5441                    0.00      O |m| 0.00 to 0.36 Co |m| 1.85 to 3.03
↑ z2 xz yz x2-y2 xy, ↓ x2-y2  0.5441                    0.00      O |m| 0.00 to 0.36 Co |m| 1.85 to 3.03
↑ z2 xz yz x2-y2 xy, ↓ xy     0.5442                    0.00      O |m| 0.00 to 0.36 Co |m| 1.85 to 3.03
↑ z2 xz yz x2-y2 xy, ↓ z2     0.5442                    0.00      O |m| 0.00 to 0.36 Co |m| 1.85 to 3.03

Occupation-matrix control in r²SCAN+U, polymorph S7, Co with 7 electrons on many of the cell's many Co ions, over which the whole cell's energy is shared, while the others start as they last ended: 12 of 12 starts converged (the shell has 10 high-spin fillings), and the lowest 10 are listed
start                            above lowest (eV an ion)  gap (eV)  moments (μB)
↑ z2 xz yz x2-y2 xy, ↓ xz xy     0.0000                    0.00      O |m| 0.04 to 0.38 Co |m| 0.19 to 3.01
↑ z2 xz yz x2-y2 xy, ↓ yz xy     0.0000                    0.00      O |m| 0.04 to 0.38 Co |m| 0.19 to 3.01
↑ z2 xz yz x2-y2 xy, ↓ xz yz     0.0003                    0.00      O |m| 0.04 to 0.38 Co |m| 0.20 to 3.00
↑ z2 xz yz xy, ↓ xz yz xy        0.2649                    0.00      O |m| 0.01 to 0.17 Co |m| 0.01 to 2.97
↑ xz yz x2-y2 xy, ↓ xz yz xy     0.2676                    0.00      O |m| 0.01 to 0.16 Co |m| 0.00 to 2.98
↑ z2 xz yz x2-y2 xy, ↓ xz x2-y2  0.2926                    0.00      O |m| 0.03 to 0.36 Co |m| 0.20 to 3.08
↑ z2 xz yz x2-y2 xy, ↓ yz x2-y2  0.2926                    0.00      O |m| 0.03 to 0.34 Co |m| 0.20 to 3.08
↑ z2 xz yz x2-y2 xy, ↓ z2 yz     0.3451                    0.00      O |m| 0.06 to 0.42 Co |m| 0.17 to 3.10
↑ z2 xz yz x2-y2 xy, ↓ z2 xz     0.3453                    0.00      O |m| 0.07 to 0.43 Co |m| 0.17 to 3.10
↑ z2 xz yz x2-y2 xy, ↓ z2 xy     0.3455                    0.00      O |m| 0.07 to 0.42 Co |m| 0.17 to 3.10

The routes to the ground state at that U, polymorph S7. Each is named for its start, which the run is free to leave. The fillings tried have the nominal charge's count of electrons, or one within an electron of it. Where none of them beat the state that the search began with, an element's lowest filling is that state's
route                          E (eV)         gap (eV)  moments (μB)
lowest of all                  -168513.51652  0.0       O |m| 0.00 to 0.38 Co |m| 0.02 to 2.91
each element's lowest filling  -168513.15355  0.0       O |m| 0.03 to 0.36 Co |m| 0.06 to 2.49
Our code's search              -168513.51652  0.0       O |m| 0.00 to 0.38 Co |m| 0.02 to 2.91
U-ramping                      not converged            none

Unlike fillings after relaxation of the cell and atoms in r²SCAN+U+D4, polymorph S7. The spin orders are calculated on filling 2
state      atoms  volume (Å³ an atom)  space group  E (eV)         gap (eV)  moments (μB)
filling 1  64     10.21                P1           -168523.98022  0.0       O |m| 0.01 to 0.52 Co |m| 0.00 to 2.95
filling 2  64     10.599               P1           -168526.29846  0.0       O |m| 0.10 to 0.63 Co |m| 0.09 to 2.55
filling 3  64     9.788                P1           -168516.76594  0.0       O |m| 0.00 to 0.19 Co |m| 0.00 to 2.98

The same in HSE06+D4, polymorph S7
state      E (eV)         gap (eV)  moments (μB)
filling 2  -168343.41733  0.0       O |m| 0.00 to 0.34 Co |m| 0.00 to 2.49
filling 1  -168347.42729  0.0       O |m| 0.00 to 0.26 Co |m| 0.00 to 3.02
filling 3  -168346.03259  0.0       O |m| 0.00 to 0.25 Co |m| 0.00 to 2.99

The primitive cell to which the supercells and wavevectors below refer, and its spins, polymorph S7
a =   5.0849  -2.9329  -0.0019  (Å; length 5.870)
b =   5.0808   2.9258  -0.0003  (Å; length 5.863)
c =  -1.6283   0.0071  22.7796  (Å; length 22.838)
element  fractional position   moment (μB)
Co       0.6774 0.1825 0.0899  +2.37
Co       0.1358 0.6405 0.8109  +2.28
Co       0.5484 0.0496 0.3026  +2.34
Co       0.1375 0.1381 0.8099  +2.24
Co       0.5477 0.5445 0.3019  +2.25
Co       0.0381 0.0356 0.2226  +2.54
Co       0.6382 0.1377 0.8107  +2.22
Co       0.0531 0.5448 0.3023  +2.33
Co       0.6913 0.6955 0.1700  +2.55
Co       0.1820 0.1836 0.0904  +2.28
Co       0.1819 0.6783 0.0905  +2.25
Co       0.2880 0.2894 0.7008  +2.50
Co       0.6689 0.6660 0.0081  +2.29
Co       0.6241 0.6238 0.7287  +2.54
Co       0.4112 0.4054 0.4643  +2.48
Co       0.0624 0.0578 0.3868  +2.34
Co       0.3225 0.3262 0.9443  +2.46
Co       0.7670 0.7710 0.5958  +2.54
smaller moments, which no order below turns over: Co +0.30, Co +0.11, Co +0.11, Co +0.22, Co +0.10

Collinear spin orders in r²SCAN+U, polymorph S7: the lowest 14 of 26, each against parallel spins in its own supercell (rows of the matrix on the primitive cell)
supercell    spins                                 above parallel (meV a primitive cell)  gap (eV)
100/010/001  uuuuuuuuuuuuuuduuu                    280.664                                0.00
100/010/001  duuuuuuuddduduuudu                    541.883                                0.00
100/010/001  uududduduuududdddd                    844.714                                0.00
100/010/001  uddddudduuududdduu                    914.504                                0.00
100/010/001  dduduududdddddduuu                    1063.180                               0.00
100/010/001  ududuududuudduduud                    1312.058                               0.00
100/010/001  dduduuduuuududdudu                    1385.684                               0.00
100/010/001  dddddddddddduuuuud                    1526.165                               0.00
100/010/001  dduuuudddududduudu                    1553.395                               0.00
100/010/001  ddduuddduududddddu                    1605.403                               0.00
100/010/001  ududuuddduuddudddu                    1658.449                               0.00
100/010/001  udddduddduuddduduu                    1663.779                               0.00
100/020/001  duuuuuuuuuuudduuuuudddddddduuduudddd  1771.813                               0.00
100/020/001  dddduududdddduududuududuudduuuddddud  1773.783                               0.00

The order that is called the lowest from here on, polymorph S7
uuuuuuuuuuuuuuuuuu in 100/010/001

Orders of polymorph S7 that are left out of that ranking and of the fit
supercell    spins               above parallel (meV a primitive cell)  why
100/010/001  uudduuududuudddduu  1890.475                               A shell's filling changed, in it or in its cell's parallel start.
100/010/001  dududdudduudddduuu  2392.654                               A shell's filling changed, in it or in its cell's parallel start.
100/010/001  ddddduddudduuuudud  1848.511                               A shell's filling changed, in it or in its cell's parallel start.
100/010/001  duuuuududddddudddd  1434.583                               A shell's filling changed, in it or in its cell's parallel start.
100/010/001  duududdduduuddduud  2029.611                               A shell's filling changed, in it or in its cell's parallel start.
100/010/001  dduuuuuduuudduduuu  2140.443                               A shell's filling changed, in it or in its cell's parallel start.
100/010/001  uuududuuduuuuudddd  1679.264                               A shell's filling changed, in it or in its cell's parallel start.
100/010/001  uuuuudduduuddduddu  2502.398                               A shell's filling changed, in it or in its cell's parallel start.


Our DFT code, HSE06, polymorph S7, the lowest order, run in supercell 100/010/001
Crystal: 64 atoms, lattice volume = 678.325 Å³
Magnetization: 36.0000 μB (350.0000 up, 314.0000 down)
Absolute magnetization: 45.4884 μB (∫|ρ↑−ρ↓|, with the PAW one-centre terms)
E sigma→0 (E₀):  -168329.978969 eV

Our DFT code, HSE06, polymorph S7, a rival (uuuuuuuuuuuuuuduuu in 100/010/001), run in supercell 100/010/001
Crystal: 64 atoms, lattice volume = 678.325 Å³
Magnetization: 30.0000 μB (347.0000 up, 317.0000 down)
Absolute magnetization: 47.0405 μB (∫|ρ↑−ρ↓|, with the PAW one-centre terms)
E sigma→0 (E₀):  -168330.305030 eV

That rival above the lowest order, polymorph S7. It is the closest among the orders that fit one supercell with the lowest, kept their moments before the hybrid and differ from it in the fitted pairs' alignments. The hybrid's difference is rounded to a hundredth of a meV
functional  meV a primitive cell
r²SCAN+U    280.664
HSE06       -326.060
a hybrid run here has next to no gap, so its net moment needn't follow its count of spins, and the difference can include a change of band filling

Classical Monte Carlo on the fitted couplings, without anisotropy, polymorph S7. Those that aren't determined keep the damped fit's own values. The order parameter m is the root of the spins' share in their strongest wavevector, and the other columns are the largest cell's. χ is from the net moment's mean square with nothing subtracted, so in a cell with a net moment it grows with the cell
T (K)     m, 576 spins  m, 2304 spins  m, 3600 spins  C (k_B a spin)  χ (μB/T a spin)  net moment / saturation  wavevector
169       0.882         0.897          0.897          0.96            21.7             0.895                    0 0 0
224       0.850         0.859          0.859          1.24            14.9             0.856                    0 0 0
297       0.781         0.801          0.801          1.08            9.74             0.797                    0 0 0
367       0.708         0.735          0.741          1.39            6.7              0.735                    0 0 0
487       0.574         0.610          0.611          1.60            3.35             0.599                    0 0 0
603       0.470         0.433          0.412          1.67            1.14             0.385                    0 0 0
800       0.292         0.171          0.144          0.60            0.0262           0.062                    0.1 0.1 0
1e+03     0.280         0.153          0.125          0.18            0.00537          0.032                    0.1 0.1 0
1.31e+03  0.279         0.147          0.119          0.08            0.00242          0.024                    0.1 0.1 0.5

Peaks in that Monte Carlo, polymorph S7
spins  peak of m's variance (K)  maximum of smoothed C (K)  its height (k_B a spin)
576    352.34                    647                        1.47
2304   569.14                    647                        1.71
3600   556.08                    600                        1.80
peak of m's variance for 8 sets of couplings drawn from the fit's errors, each cooled through half as many temperatures, 576 spins (K): 377.5, 486.47, 435.26, 498.81, 466.48, 363.48, 508.95, 335.55
their standard deviation (K): 67.07
m at the lowest temperature (2 K), from the smallest cell to the largest: 0.999, 0.999, 0.999
the largest cell's strongest wavevector at the 53 temperatures below the peak: 0 0 0 at 53
its highest m there: 0.999

The lowest order after its own relaxation in r²SCAN+U+D4, polymorph S7
state         atoms  volume (Å³ an atom)  space group  E (eV)         gap (eV)  moments (μB)
lowest order  64     10.599               P1           -168526.29845  0.0       O |m| 0.10 to 0.63 Co |m| 0.09 to 2.55



Our DFT code, the lowest of the runs with spin–orbit coupling, polymorph S7. Fully relativistic potentials give this energy a zero of its own.
  R²SCAN+U gives a shell that isn't half full too little orbital moment, in an f shell by several times, so its orbital and total
  moments here are unreliable
Magnetization: |M| = 57.9524 μB,  M = (+23.2049, +30.3490, -43.5770) μB
E sigma→0 (E₀):  -168414.814315 eV
--- Hubbard shell moments (per corrected site; Tr N in electrons; μ in μ_B) ---
  shell 0 (Co): Tr N=6.7544  μ_S=(+1.2851, +1.6717, -2.4113)  μ_L=(+0.0277, +0.0416, -0.0508)  μ=(+1.3128, +1.7133, -2.4621)
  shell 1 (Co): Tr N=7.1897  μ_S=(+0.0327, +0.0656, -0.0995)  μ_L=(+0.0021, +0.0005, -0.0056)  μ=(+0.0348, +0.0661, -0.1052)
  shell 2 (Co): Tr N=6.7670  μ_S=(+1.2577, +1.6356, -2.3599)  μ_L=(+0.0290, +0.0356, -0.0439)  μ=(+1.2867, +1.6711, -2.4038)
  shell 3 (Co): Tr N=6.7667  μ_S=(+1.2771, +1.6613, -2.3966)  μ_L=(+0.0278, +0.0331, -0.0538)  μ=(+1.3049, +1.6944, -2.4504)
  shell 4 (Co): Tr N=7.0520  μ_S=(+0.0646, +0.1115, -0.1028)  μ_L=(+0.0026, -0.0008, -0.0067)  μ=(+0.0672, +0.1106, -0.1096)
  (the other shells' lines are left out)



Starting structure, polymorph S8, from a relaxation in r²SCAN+rVV10 that didn't meet its tolerances
atoms  volume (Å³ an atom)
64     9.451

Our DFT code, linear response in r²SCAN+U, polymorph S8, in a first state, with U in = Co 4.0 eV, cell repeated 1×1×1
Crystal: 64 atoms, lattice volume = 604.873 Å³
Co (atom 38 and its equivalents): n₀ = 6.8457, χ₀ = -0.2650 eV⁻¹, χ = -0.1019 eV⁻¹, U = 6.032 eV
Co (atom 39 and its equivalents): n₀ = 7.0964, χ₀ = -0.3635 eV⁻¹, χ = -0.1027 eV⁻¹, U = 6.986 eV
Co (atom 40 and its equivalents): n₀ = 6.8422, χ₀ = -0.2280 eV⁻¹, χ = -0.1007 eV⁻¹, U = 5.532 eV
Co (atom 41 and its equivalents): n₀ = 6.8406, χ₀ = -0.2311 eV⁻¹, χ = -0.0997 eV⁻¹, U = 5.699 eV
Co (atom 42 and its equivalents): n₀ = 6.8003, χ₀ = -0.2597 eV⁻¹, χ = -0.1000 eV⁻¹, U = 6.110 eV
Co (atom 43 and its equivalents): n₀ = 6.8451, χ₀ = -0.2402 eV⁻¹, χ = -0.1016 eV⁻¹, U = 5.666 eV
Co (atom 44 and its equivalents): n₀ = 6.8404, χ₀ = -0.2159 eV⁻¹, χ = -0.0990 eV⁻¹, U = 5.463 eV
Co (atom 45 and its equivalents): n₀ = 7.1984, χ₀ = -0.0898 eV⁻¹, χ = -0.0582 eV⁻¹, U = 6.028 eV
(the other sites' lines are left out, though they count in each element's mean)

Our DFT code, linear response in r²SCAN+U, polymorph S8, in the lowest state of the search below, with U in = Co 5.89 eV, cell repeated 1×1×1
Crystal: 64 atoms, lattice volume = 604.873 Å³
Co (atom 38 and its equivalents): n₀ = 7.1964, χ₀ = -0.2566 eV⁻¹, χ = -0.0960 eV⁻¹, U = 6.515 eV
Co (atom 39 and its equivalents): n₀ = 7.0600, χ₀ = -0.2796 eV⁻¹, χ = -0.0952 eV⁻¹, U = 6.927 eV
Co (atom 40 and its equivalents): n₀ = 7.1935, χ₀ = -0.2508 eV⁻¹, χ = -0.0959 eV⁻¹, U = 6.438 eV
Co (atom 41 and its equivalents): n₀ = 7.2010, χ₀ = -0.2402 eV⁻¹, χ = -0.0955 eV⁻¹, U = 6.311 eV
Co (atom 42 and its equivalents): n₀ = 7.1813, χ₀ = -0.2608 eV⁻¹, χ = -0.0965 eV⁻¹, U = 6.523 eV
Co (atom 43 and its equivalents): n₀ = 7.1952, χ₀ = -0.2504 eV⁻¹, χ = -0.0957 eV⁻¹, U = 6.458 eV
Co (atom 44 and its equivalents): n₀ = 7.1966, χ₀ = -0.2412 eV⁻¹, χ = -0.0960 eV⁻¹, U = 6.270 eV
Co (atom 45 and its equivalents): n₀ = 7.1783, χ₀ = -0.0734 eV⁻¹, χ = -0.0484 eV⁻¹, U = 7.009 eV
(the other sites' lines are left out, though they count in each element's mean)



Occupation-matrix control in r²SCAN+U, polymorph S8, Co with 6 electrons on many of the cell's many Co ions, over which the whole cell's energy is shared, while the others start as they last ended: 9 of 9 starts converged (the shell has 5 high-spin fillings), and the lowest 9 are listed
start                         above lowest (eV an ion)  gap (eV)  moments (μB)
↑ xz yz xy, ↓ xz yz xy        0.0000                    0.04      O |m| 0.00 to 0.22 Co |m| 0.00 to 2.51
↑ z2 xz yz xy, ↓ xz yz        0.1901                    0.00      O |m| 0.04 to 0.47 Co |m| 1.66 to 2.47
↑ xz yz x2-y2 xy, ↓ xz yz     0.1901                    0.00      O |m| 0.04 to 0.47 Co |m| 1.66 to 2.47
↑ z2 xz yz, ↓ z2 xz yz        0.2248                    0.00      O |m| 0.01 to 0.33 Co |m| 0.00 to 2.55
↑ z2 xz yz x2-y2 xy, ↓ x2-y2  0.5113                    0.00      O |m| 0.01 to 0.43 Co |m| 1.50 to 3.07
↑ z2 xz yz x2-y2 xy, ↓ yz     0.5836                    0.00      O |m| 0.08 to 0.37 Co |m| 1.46 to 3.06
↑ z2 xz yz x2-y2 xy, ↓ xz     0.5836                    0.00      O |m| 0.07 to 0.37 Co |m| 1.46 to 3.06
↑ z2 xz yz x2-y2 xy, ↓ z2     0.5854                    0.00      O |m| 0.08 to 0.37 Co |m| 1.45 to 3.07
↑ z2 xz yz x2-y2 xy, ↓ xy     0.5858                    0.00      O |m| 0.09 to 0.37 Co |m| 1.45 to 3.07

Occupation-matrix control in r²SCAN+U, polymorph S8, Co with 5 electrons on one of the cell's many Co ions, over which the whole cell's energy is shared, while the others start as they last ended: 5 of 5 starts converged (the shell has 1 high-spin filling), and the lowest 5 are listed
start                        above lowest (eV an ion)  gap (eV)  moments (μB)
↑ xz yz xy, ↓ xz yz          0.0000                    0.00      O |m| 0.03 to 0.35 Co |m| 0.00 to 3.04
↑ xz yz xy, ↓ yz xy          0.3841                    0.00      O |m| 0.01 to 0.37 Co |m| 0.05 to 3.07
↑ xz yz x2-y2 xy, ↓ xz       0.9589                    0.00      O |m| 0.02 to 0.37 Co |m| 0.05 to 3.06
↑ z2 xz yz x2-y2 xy, ↓ none  0.9851                    0.00      O |m| 0.03 to 0.37 Co |m| 0.05 to 3.06
↑ xz yz x2-y2 xy, ↓ yz       0.9983                    0.00      O |m| 0.01 to 0.37 Co |m| 0.05 to 3.05

Occupation-matrix control in r²SCAN+U, polymorph S8, Co with 7 electrons on four of the cell's many Co ions, over which the whole cell's energy is shared, while the others start as they last ended: 12 of 12 starts converged (the shell has 10 high-spin fillings), and the lowest 10 are listed
start                            above lowest (eV an ion)  gap (eV)  moments (μB)
↑ z2 xz yz x2-y2 xy, ↓ xz x2-y2  0.0000                    0.00      O |m| 0.00 to 0.37 Co |m| 0.05 to 3.07
↑ z2 xz yz x2-y2 xy, ↓ z2 yz     0.0000                    0.00      O |m| 0.00 to 0.37 Co |m| 0.05 to 3.07
↑ z2 xz yz x2-y2 xy, ↓ xz xy     0.0000                    0.00      O |m| 0.00 to 0.37 Co |m| 0.05 to 3.07
↑ z2 xz yz x2-y2 xy, ↓ x2-y2 xy  0.0002                    0.00      O |m| 0.00 to 0.37 Co |m| 0.05 to 3.07
↑ z2 xz yz x2-y2 xy, ↓ yz x2-y2  0.0002                    0.00      O |m| 0.00 to 0.37 Co |m| 0.05 to 3.07
↑ z2 xz yz x2-y2 xy, ↓ yz xy     0.0002                    0.00      O |m| 0.00 to 0.37 Co |m| 0.05 to 3.07
↑ z2 xz yz x2-y2 xy, ↓ z2 xz     0.0003                    0.00      O |m| 0.00 to 0.37 Co |m| 0.05 to 3.07
↑ z2 xz yz x2-y2 xy, ↓ xz yz     0.0003                    0.00      O |m| 0.00 to 0.37 Co |m| 0.05 to 3.07
↑ z2 xz yz x2-y2 xy, ↓ z2 x2-y2  0.0063                    0.00      O |m| 0.01 to 0.37 Co |m| 0.05 to 3.07
↑ z2 xz yz x2-y2 xy, ↓ z2 xy     0.5172                    0.00      O |m| 0.01 to 0.37 Co |m| 0.03 to 3.07

The routes to the ground state at that U, polymorph S8. Each is named for its start, which the run is free to leave. The fillings tried have the nominal charge's count of electrons, or one within an electron of it. Where none of them beat the state that the search began with, an element's lowest filling is that state's
route                          E (eV)         gap (eV)  moments (μB)
lowest of all                  -168525.81992  0.066     O |m| 0.00 to 0.26 Co |m| 0.02 to 2.95
each element's lowest filling  -168524.26053  0.044     O |m| 0.00 to 0.39 Co |m| 0.00 to 2.51
Our code's search              -168525.81992  0.066     O |m| 0.00 to 0.26 Co |m| 0.02 to 2.95
U-ramping                      not converged            none

Unlike fillings after relaxation of the cell and atoms in r²SCAN+U+D4, polymorph S8. The spin orders are calculated on filling 2
state      atoms  volume (Å³ an atom)  space group  E (eV)         gap (eV)  moments (μB)
filling 1  64     9.814                P1           -168533.33211  0.048     O |m| 0.00 to 0.37 Co |m| 0.01 to 2.94
filling 2  64     10.841               P1           -168535.10207  0.0       O |m| 0.16 to 0.47 Co |m| 1.87 to 2.54
filling 3  64     9.814                P1           -168533.33207  0.048     O |m| 0.00 to 0.37 Co |m| 0.01 to 2.94

The same in HSE06+D4, polymorph S8
state      E (eV)         gap (eV)  moments (μB)
filling 2  -168342.34272  0.0       O |m| 0.00 to 0.23 Co |m| 1.14 to 2.50
filling 1  -168353.04215  0.233     O |m| 0.00 to 0.53 Co |m| 0.01 to 2.90

The primitive cell to which the supercells and wavevectors below refer, and its spins, polymorph S8
a =  -0.0077  -5.8257   0.0041  (Å; length 5.826)
b =  -5.1537   2.9061  -0.0312  (Å; length 5.917)
c =  -0.4182   2.9285 -23.0955  (Å; length 23.284)
element  fractional position   moment (μB)
Co       0.2663 0.1136 0.9143  +2.20
Co       0.1734 0.4476 0.3959  +1.87
Co       0.8883 0.5855 0.1892  +2.25
Co       0.3430 0.9893 0.7030  +2.25
Co       0.3509 0.5921 0.1090  +2.28
Co       0.8880 0.0853 0.1888  +2.16
Co       0.3485 0.4892 0.7032  +2.23
Co       0.8788 0.9726 0.7832  +2.50
Co       0.3876 0.0853 0.1888  +2.20
Co       0.8427 0.4843 0.7034  +2.23
Co       0.1343 0.9459 0.3228  +2.53
Co       0.2329 0.6309 0.8344  +2.54
Co       0.6666 0.4456 0.3961  +1.89
Co       0.7663 0.1154 0.9146  +2.23
Co       0.7615 0.6104 0.9133  +2.22
Co       0.7790 0.2634 0.2940  +2.22
Co       0.3002 0.6035 0.9935  +2.23
Co       0.4306 0.3408 0.5277  +2.50
Co       0.4274 0.5886 0.2654  +2.52
Co       0.5553 0.3005 0.8081  +2.26
Co       0.0767 0.6663 0.4911  +2.19
Co       0.1314 0.6696 0.6015  +2.02
Co       0.6551 0.2520 0.0543  +2.34
Co       0.6747 0.9467 0.4039  +2.49

Collinear spin orders in r²SCAN+U, polymorph S8: the lowest 14 of 27, each against parallel spins in its own supercell (rows of the matrix on the primitive cell)
supercell    spins                     above parallel (meV a primitive cell)  gap (eV)
100/010/001  uuuuuuuuuuuuuuuuuduuuduu  256.226                                0.00
100/010/001  duudduduuduuuddddduddddd  1137.987                               0.00
100/010/001  duuduududduuuddudddduduu  1269.962                               0.00
100/010/001  ududddddddduuuuduuduuuuu  1323.313                               0.00
100/010/001  uddudduuduuuuuuuuduuuddd  1364.630                               0.00
100/010/001  uduuuuuduudududduuuduuud  1419.170                               0.00
100/010/001  duuduuduudduuddddudduddd  1540.896                               0.00
100/010/001  udduddduuududdudduduuudu  1546.168                               0.00
100/010/001  duduuduududuuddudduddddd  1653.768                               0.00
100/010/001  dudduuduudddudduuuuddddd  1689.908                               0.00
100/010/001  duuduuddddduuddudddududd  1719.047                               0.00
100/010/001  udduuudduduuudddduduuuuu  1786.897                               0.00
100/010/001  uuudduuuuduuuduuduuuuddu  1983.247                               0.00
100/010/001  uuuuuudddduudduuuduuduuu  2010.620                               0.00

The order that is called the lowest from here on, polymorph S8
uuuuuuuuuuuuuuuuuuuuuuuu in 100/010/001

Orders of polymorph S8 that are left out of that ranking and of the fit
supercell    spins                     above parallel (meV a primitive cell)  why
100/010/001  uudduddudduduuuduudddddu  2022.488                               A shell's filling changed, in it or in its cell's parallel start.
100/010/001  uuuduudduddduuuuuddududd  926.183                                A shell's filling changed, in it or in its cell's parallel start.
100/010/001  uuuudduudduudddududduuuu  1679.205                               A shell's filling changed, in it or in its cell's parallel start.
100/010/001  uuuduuuuuuduuuuuuddduudu  902.079                                A shell's filling changed, in it or in its cell's parallel start.
100/010/001  uuuddudduudduudddddududu  2654.264                               A shell's filling changed, in it or in its cell's parallel start.
100/010/001  dduuuuuuuddudduuuuudduuu  1644.987                               A shell's filling changed, in it or in its cell's parallel start.
100/010/001  uuuuuuuuuuuuuuuuuduuuddu  369.711                                A shell's filling changed, in it or in its cell's parallel start.

Heisenberg fit, E = −Σ J s·s′ over pairs of unit spins within 7.0 Å, polymorph S8: 27 orders, rms energy 1930.602 meV, rms miss of an order that is left out 270.960 meV
pair   distance (Å)  pairs a cell  J (meV)         error (meV)
Co–Co  2.55–2.67     2             not determined
Co–Co  2.88–3.00     41            10.860          4.628
Co–Co  3.37–3.56     64            10.064          2.566
Co–Co  3.58–3.73     21            3.026           5.311
Co–Co  3.79–3.82     5             39.026          9.034
Co–Co  4.12–4.26     3             not determined
Co–Co  4.38–4.58     4             not determined
Co–Co  4.60–4.76     3             not determined
Co–Co  4.99–5.18     65            6.477           2.839
Co–Co  5.19–5.39     49            -1.363          2.644
Co–Co  5.39–5.59     54            5.544           2.454
Co–Co  5.61–5.78     11            not determined
Co–Co  5.83–6.01     100           2.062           1.387
Co–Co  6.04–6.18     19            not determined
Co–Co  6.28–6.48     24            not determined
Co–Co  6.48–6.67     48            not determined
Co–Co  6.70–6.89     85            not determined
Co–Co  6.90–7.00     35            not determined




No Monte Carlo for polymorph S8, as the fit doesn't determine the couplings: the nearest pair's is undetermined, or its error is over half of the largest
range of the orders' energies, a spin, over k_B (K): 1.29e+03

The lowest order after its own relaxation in r²SCAN+U+D4, polymorph S8
state         atoms  volume (Å³ an atom)  space group  E (eV)         gap (eV)  moments (μB)
lowest order  64     10.841               P1           -168535.10233  0.0       O |m| 0.16 to 0.47 Co |m| 1.87 to 2.54



Our DFT code, the lowest of the runs with spin–orbit coupling, polymorph S8. Fully relativistic potentials give this energy a zero of its own.
  R²SCAN+U gives a shell that isn't half full too little orbital moment, in an f shell by several times, so its orbital and total
  moments here are unreliable
Magnetization: |M| = 67.9394 μB,  M = (+48.0298, +48.0511, +0.0240) μB
E sigma→0 (E₀):  -168424.323913 eV
--- Hubbard shell moments (per corrected site; Tr N in electrons; μ in μ_B) ---
  shell 0 (Co): Tr N=6.7796  μ_S=(+2.2256, +2.2250, +0.0001)  μ_L=(+0.0450, +0.0367, +0.0127)  μ=(+2.2706, +2.2617, +0.0127)
  shell 1 (Co): Tr N=7.1553  μ_S=(+0.0676, +0.0943, +0.0137)  μ_L=(+0.0013, +0.0017, +0.0007)  μ=(+0.0689, +0.0960, +0.0144)
  shell 2 (Co): Tr N=6.7784  μ_S=(+2.2379, +2.2386, +0.0000)  μ_L=(+0.0420, +0.0554, +0.0102)  μ=(+2.2798, +2.2940, +0.0103)
  shell 3 (Co): Tr N=7.0744  μ_S=(+1.7051, +1.7037, -0.0017)  μ_L=(+0.0611, +0.0551, -0.0061)  μ=(+1.7662, +1.7588, -0.0077)
  shell 4 (Co): Tr N=6.7450  μ_S=(+2.2362, +2.2358, -0.0000)  μ_L=(+0.0547, +0.0533, +0.0017)  μ=(+2.2909, +2.2892, +0.0017)
  (the other shells' lines are left out)


